# A search for the first reaction for S44: KSe5Br3N4O3

Its self-consistent runs, the preliminary ones and those for corrections included. Energies and band edges depend on the cutoff and k-points, and different programs and functionals share no zero
| Program | Functional | Cutoff (eV) | Cell | Å³/atom | k-points | Energy (eV) | Pressure (GPa) | Largest force (eV/Å) |
| --- | --- | --- | --- | --- | --- | --- | --- | --- |
| VASP | r2scan+rvv10 (spin) | 500 | N4 | 22.291 | 15 | −36.05273 |  | 0.8849 |
| VASP | r2scan+rvv10 | 600 | N4 | 20.298 | 9 | −36.10098 | 0.019 | 0.0264 |
| VASP | r2scan+rvv10 | 600 | N4 | 20.020 | 9 | −36.10134 | 0.048 | 0.0305 |
| VASP | r2scan+rvv10 | 600 | N4 | 20.020 | 39 | −36.10165 | −0.016 | 0.0299 |
| VASP | r2scan+rvv10 (spin) | 500 | Se8O16 | 15.414 | 7 | −223.52324 |  | 0.1769 |
| VASP | r2scan+rvv10 | 600 | Se8O16 | 14.462 | 5 | −223.63395 | 0.028 | 0.0123 |
| VASP | r2scan+rvv10 | 600 | Se8O16 | 14.462 | 12 | −223.63981 | 0.015 | 0.0177 |
| VASP | r2scan+rvv10 (spin) | 500 | K2Se1Br6 | 32.068 | 3 | −117.97140 |  | 0.0354 |
| VASP | r2scan+rvv10 | 600 | K2Se1Br6 | 30.701 | 3 | −118.00262 | 0.041 | 0.0062 |
| VASP | r2scan+rvv10 | 600 | K2Se1Br6 | 30.701 | 8 | −117.99000 | 0.078 | 0.0184 |
| VASP | r2scan+rvv10 | 600 | O1H2 | 650.000 | 1 | −15.06425 | −0.002 | 0.0013 |
| VASP | r2scan+rvv10 | 600 | O1H2 | 650.000 | 1 | −15.06426 | −0.002 | 0.0012 |
| VASP | r2scan+rvv10 (spin) | 500 | H24O12 | 7.553 | 6 | −189.25167 |  | 0.1471 |
| VASP | r2scan+rvv10 | 600 | H24O12 | 7.623 | 6 | −189.36404 | 0.038 | 0.0119 |
| VASP | r2scan+rvv10 | 600 | H24O12 | 7.623 | 16 | −189.36406 | −0.232 | 0.0119 |
| VASP | r2scan+rvv10 (spin) | 500 | H24O12 | 7.799 | 6 | −189.14530 |  | 0.1302 |
| VASP | r2scan+rvv10 | 600 | H24O12 | 7.701 | 6 | −189.29032 | 0.011 | 0.0062 |
| VASP | r2scan+rvv10 | 600 | H24O12 | 7.701 | 18 | −189.29003 | −0.193 | 0.0065 |
| VASP | r2scan+rvv10 (spin) | 500 | H8O4 | 6.227 | 12 | −63.04217 |  | 0.1829 |
| VASP | r2scan+rvv10 | 600 | H8O4 | 6.065 | 12 | −63.09342 | 0.128 | 0.0228 |
| VASP | r2scan+rvv10 | 600 | H8O4 | 6.065 | 40 | −63.09322 | −0.156 | 0.0229 |
| VASP | r2scan+rvv10 (spin) | 500 | H8Se4O12 | 11.821 | 8 | −175.02273 |  | 0.1974 |
| VASP | r2scan+rvv10 | 600 | H8Se4O12 | 10.926 | 8 | −175.15840 | 0.044 | 0.0126 |
| VASP | r2scan+rvv10 | 600 | H8Se4O12 | 10.926 | 24 | −175.16133 | −0.045 | 0.0168 |
